# Phonons of KV2AgO6 in DFT: KRbV3AgO9

Calculated with VASP (r²SCAN+rVV10) and phonopy.

## The displacements

| Run | Atom | Displacement (Å) | Energy above the undisplaced cell (meV) | Restoring force over displacement (eV/Å²) | Electronic steps |
| --- | --- | --- | --- | --- | --- |
| 1 | O 1 | −0.0172 0.0000 −0.0102 | 2.88 | 9.726 | 13 |
| 2 | O 1 | 0.0023 0.0173 −0.0098 | 5.90 | 25.147 | 13 |
| 3 | O 1 | 0.0023 −0.0173 −0.0098 | 1.80 | 4.739 | 13 |
| 4 | O 17 | −0.0172 0.0000 −0.0102 | 7.70 | 34.689 | 13 |
| 5 | O 17 | 0.0023 0.0173 −0.0098 | 1.79 | 4.834 | 13 |
| 6 | O 17 | 0.0023 −0.0173 −0.0098 | 1.88 | 4.624 | 13 |
| 7 | O 33 | −0.0172 0.0000 −0.0102 | 2.62 | 8.559 | 13 |
| 8 | O 33 | 0.0023 0.0173 −0.0098 | 6.55 | 28.521 | 13 |
| 9 | O 33 | 0.0023 −0.0173 −0.0098 | 5.60 | 23.345 | 13 |
| 10 | K 49 | 0.0023 0.0173 −0.0098 | 1.53 | 3.573 | 13 |
| 11 | K 49 | −0.0172 0.0000 −0.0102 | 1.42 | 2.822 | 13 |
| 12 | V 57 | −0.0172 0.0000 −0.0102 | 11.10 | 50.871 | 13 |
| 13 | V 57 | 0.0023 0.0173 −0.0098 | 11.44 | 52.679 | 13 |
| 14 | V 57 | 0.0023 −0.0173 −0.0098 | 9.59 | 44.816 | 13 |
| 15 | Ag 73 | 0.0023 0.0173 −0.0098 | 1.63 | 4.007 | 13 |
| 16 | Ag 73 | −0.0172 0.0000 −0.0102 | 1.79 | 4.656 | 13 |
| 17 | O 1 | 0.0172 −0.0000 0.0102 | 2.72 | 9.635 | 13 |
| 18 | O 1 | −0.0023 −0.0173 0.0098 | 5.79 | 24.678 | 13 |
| 19 | O 1 | −0.0023 0.0173 0.0098 | 1.80 | 4.639 | 13 |
| 20 | O 17 | 0.0172 −0.0000 0.0102 | 7.23 | 31.437 | 13 |
| 21 | O 17 | −0.0023 −0.0173 0.0098 | 1.84 | 4.741 | 13 |
| 22 | O 17 | −0.0023 0.0173 0.0098 | 1.67 | 4.538 | 13 |
| 23 | O 33 | 0.0172 −0.0000 0.0102 | 2.50 | 8.442 | 13 |
| 24 | O 33 | −0.0023 −0.0173 0.0098 | 7.07 | 31.026 | 13 |
| 25 | O 33 | −0.0023 0.0173 0.0098 | 5.22 | 22.147 | 13 |
| 26 | K 49 | −0.0023 −0.0173 0.0098 | 1.60 | 3.524 | 13 |
| 27 | V 57 | 0.0172 −0.0000 0.0102 | 11.57 | 54.043 | 13 |
| 28 | V 57 | −0.0023 −0.0173 0.0098 | 10.98 | 50.906 | 13 |
| 29 | V 57 | −0.0023 0.0173 0.0098 | 9.98 | 44.501 | 13 |
| 30 | Ag 73 | −0.0023 −0.0173 0.0098 | 1.68 | 3.922 | 13 |
| 31 | K 49 | 0.0172 −0.0000 0.0102 | 1.42 | 2.813 | 13 |
| 32 | Ag 73 | 0.0172 −0.0000 0.0102 | 1.79 | 4.647 | 13 |

## The run that the report quotes

```
DAV:   7    -0.924027333719E+03    0.31477E-03   -0.88008E-03 13136   0.849E-01    0.159E-01
DAV:   8    -0.924027520673E+03   -0.18695E-03   -0.28830E-03 13392   0.303E-01    0.855E-02
DAV:   9    -0.924027624607E+03   -0.10393E-03   -0.10502E-03 13416   0.158E-01    0.354E-02
DAV:  10    -0.924027652428E+03   -0.27821E-04   -0.35521E-04 10664   0.112E-01    0.164E-02
DAV:  11    -0.924027661183E+03   -0.87551E-05   -0.13387E-04 10216   0.663E-02    0.912E-03
DAV:  12    -0.924027665196E+03   -0.40125E-05   -0.53875E-05  9096   0.339E-02    0.558E-03
DAV:  13    -0.924027667003E+03   -0.18072E-05   -0.19606E-05  6472   0.250E-02
   1 F= -.92402767E+03 E0= -.92402767E+03  d E =-.108053E-68
```

```
  FREE ENERGIE OF THE ION-ELECTRON SYSTEM (eV)
  ---------------------------------------------------
  free  energy   TOTEN  =      -924.02766700 eV

  energy  without entropy=     -924.02766700  energy(sigma->0) =     -924.02766700
 POSITION                                       TOTAL-FORCE (eV/Angst)
 -----------------------------------------------------------------------------------
      1.00943     -0.16141    -11.26911         0.000481      0.000141     -0.002540
     -0.28395     -0.16141     -5.67237         0.001696     -0.002471      0.004943
     -4.30142      4.76907    -11.24107         0.004305     -0.003951      0.008841
     -4.30142     -5.09190    -11.24107         0.004516      0.001485     -0.002002
     -7.75099      0.16141     -5.46503        -0.001427      0.010393     -0.019478
     -6.45762      0.16141    -11.06177         0.054862     -0.005804      0.012907
     -2.44015     -4.76907     -5.49307        -0.005281     -0.000999     -0.000987
     -2.44015      5.09190     -5.49307        -0.004211      0.001359     -0.002162
     -5.81093     -0.16141    -13.86014         0.090898      0.060895      0.118926
     -7.10430     -0.16141     -8.26340        -0.003072     -0.002890     -0.006857
     -1.79346      4.76907     -8.29144        -0.003704     -0.001283     -0.002954
     -1.79346     -5.09190     -8.29144        -0.005343     -0.001849     -0.000993
     -0.93063      0.16141     -2.87400         0.001864      0.003366      0.005358
      0.36274      0.16141     -8.47074        -0.005328     -0.004707     -0.006708
     -4.94810     -4.76907     -8.44270         0.005812      0.000818      0.001018
     -4.94810      5.09190     -8.44270         0.003257     -0.001023      0.000876
     -3.88749      0.84614    -12.04736         0.665874      0.024670      0.158383
     -5.18086      0.84614     -6.45062         0.001972      0.004309      0.002871
      0.12998      5.77662     -6.47866        -0.003200      0.003261      0.002467
      0.12998     -4.08434     -6.47866        -0.002301      0.003039      0.003359
     -2.85408     -0.84614     -4.68678         0.000870     -0.004091     -0.003204
     -1.56070     -0.84614    -10.28352        -0.013114     -0.001500     -0.009915
     -6.87155     -5.77662    -10.25548         0.004237     -0.001779     -0.005094
     -6.87155      4.08434    -10.25548         0.008954     -0.002413      0.001126
     -2.20739     -9.01483     -7.48515        -0.013372      0.003258     -0.001903
     -2.20739      0.84614     -7.48515        -0.003841      0.003716     -0.003522
     -7.51823     -4.08434     -7.45711         0.003153      0.005636     -0.003494
     -6.22486     -4.08434    -13.05385         0.006139      0.002443     -0.001589
     -4.53418      9.01483     -9.24899         0.021192     -0.001693      0.009167
     -4.53418     -0.84614     -9.24899         0.007643     -0.004473      0.001171
      0.77667      4.08434     -9.27703        -0.007558     -0.002161      0.001421
     -0.51671      4.08434     -3.68029        -0.001364     -0.003585      0.003691
     -1.98313      7.32020     -7.19921         0.003219      0.006169      0.001011
     -1.98313     -2.54077     -7.19921         0.002046      0.005932      0.000945
     -6.00060      2.38972    -12.76791         0.148479     -0.188279      0.087775
     -7.29397      2.38972     -7.17117         0.001622      0.009076     -0.000120
     -4.75844     -7.32020     -9.53493         0.000892     -0.008551      0.001878
     -4.75844      2.54077     -9.53493         0.004998     -0.025849     -0.006506
     -0.74097     -2.38972     -3.96623        -0.002549     -0.006816     -0.001288
      0.55241     -2.38972     -9.56297        -0.005615     -0.003339     -0.003444
     -4.11175     -2.54077    -12.33330         0.002634      0.017112      0.003125
     -5.40512     -2.54077     -6.73656        -0.001644      0.005865     -0.002079
     -0.09428      2.38972     -6.76460        -0.007835      0.004078     -0.001973
     -0.09428     -7.47125     -6.76460        -0.004929      0.002953     -0.003553
     -2.62981      2.54077     -4.40084         0.001721     -0.006549      0.001735
     -1.33644      2.54077     -9.99758        -0.002775     -0.012627     -0.002855
     -6.64728     -2.38972     -9.96954         0.002111     -0.005096      0.000719
     -6.64728      7.47125     -9.96954        -0.003327     -0.018881     -0.003199
     -3.69413     -6.87343     -6.96788         0.008982      0.016314     -0.003779
     -3.69413      2.98754     -6.96788         0.000121      0.001674      0.001108
      0.32334     -1.94295     -1.39918         0.001141      0.002260      0.001683
      1.61672     -1.94295     -6.99592         0.005768      0.013235     -0.003078
     -3.04744      6.87343     -9.76625        -0.001173     -0.001017     -0.000813
     -3.04744     -2.98754     -9.76625         0.000123     -0.003911      0.001508
      2.26340      1.94295     -9.79429         0.009251     -0.010795      0.019546
      0.97003      1.94295     -4.19755         0.000948     -0.002728     -0.003488
     -5.48294      0.86359    -12.40294        -0.990010      0.106902     -0.452309
     -6.79351      0.86359     -6.81642        -0.004673     -0.014107      0.006207
     -1.48266      5.79407     -6.84446         0.005117     -0.010627     -0.003067
     -1.48266     -4.06689     -6.84446         0.004404     -0.007137     -0.004912
     -1.24143     -0.86359     -4.32098        -0.001205      0.009242      0.000844
      0.05194     -0.86359     -9.91772         0.012641      0.012155      0.017450
     -5.25890     -5.79407     -9.88968        -0.009890      0.008398      0.007272
     -5.25890      4.06689     -9.88968        -0.014511      0.026421     -0.004793
     -0.59474     -8.99738     -7.11935         0.010244     -0.009104      0.008222
     -0.59474      0.86359     -7.11935         0.010748     -0.005049      0.004270
     -5.90559     -4.06689     -7.09131        -0.008684     -0.008777      0.001689
     -4.61221     -4.06689    -12.68805        -0.009025     -0.013919      0.002701
     -6.14682      8.99738     -9.61479        -0.035891      0.035093      0.049357
     -6.14682     -0.86359     -9.61479        -0.009739      0.006439      0.003715
     -0.83598      4.06689     -9.64283         0.008606      0.014730     -0.000861
     -2.12935      4.06689     -4.04609         0.003353      0.008830     -0.005417
     -2.40075     -0.94122    -12.56462         0.021087     -0.022846     -0.007720
     -3.69413     -0.94122     -6.96788        -0.000287      0.000990      0.001410
      1.61672      3.98926     -6.99592         0.009017     -0.009887     -0.000860
      1.61672     -5.87170     -6.99592         0.000270      0.001120      0.000468
     -4.34081      0.94122     -4.16951        -0.000181     -0.001866     -0.003411
     -3.04744      0.94122     -9.76625         0.018475      0.001947      0.031738
      0.97003     -3.98926     -4.19755         0.000078     -0.001744      0.000526
      0.97003      5.87170     -4.19755         0.001237      0.000452     -0.000497
 -----------------------------------------------------------------------------------
    total drift:                                0.013379      0.000545      0.003510
```

## Frequencies at the wave vectors that the supercell holds, in THz

(0.500, 0.500, 0.000): 0.98 1.37 1.68 1.71 2.21 2.26 2.43 2.53 2.80 2.87 2.91 3.06 3.31 3.56 3.77 4.16 4.24 4.24 4.58 4.77 5.33 5.65 5.80 5.87 6.22 6.26 6.34 6.36 6.81 6.95 7.05 7.06 8.06 8.47 8.47 8.70 9.79 10.10 10.22 10.44 10.89 10.93 11.09 11.11 15.62 15.62 16.22 16.27 23.08 23.41 23.51 24.05 27.20 27.37 27.78 27.83 28.00 28.11 28.20 28.52

(0.000, 0.500, 0.500): 1.33 1.35 1.87 2.01 2.07 2.13 2.21 2.70 2.80 2.87 2.90 2.98 3.36 3.44 3.48 3.94 4.01 4.08 4.13 4.60 4.61 4.61 5.17 5.39 5.62 5.75 6.59 6.90 6.92 6.96 6.98 7.42 7.56 7.65 9.57 9.59 9.74 10.16 10.28 10.46 10.87 11.12 11.30 11.55 15.21 15.72 16.59 16.84 20.25 20.26 24.11 25.10 26.70 26.86 27.26 27.54 28.22 28.28 28.67 29.60

Further known sources of error: the phonons' missing dipole–dipole term.
